# Searches of neighbouring compositions: CeTm3Ga2

DFT here is VASP in r²SCAN+rVV10. “The potential” is a learned interatomic potential.

CeTm4Ga3, as DFT relaxed it:
C2/m; a 10.675, b 10.775, c 8.555, α 90.0, β 127.6, γ 90.0
Ce 4i 0.985 0.000 0.325
Tm 4e 0.250 0.250 0.000
Tm 4i 0.313 0.000 0.293
Tm 8j 0.641 0.169 0.290
Ga 4h 0.500 0.237 0.500
Ga 4i 0.626 0.000 0.006
Ga 4g 0.500 0.378 0.000
Ce has 11 neighbours at 2.82–3.75 Å; Tm has 12 to 16 neighbours at 2.97–4.02 Å; Ga has 9 or 10 neighbours at 2.64–3.39 Å.

The relaxation of CeTm4Ga3 on the coarser k-mesh, printed by the script:
step   energy/eV  volume/Å³  force/(eV/Å)  pressure/GPa  cycles
   1  -415.24203      393.9        0.2624        -0.618      54
   2  -415.28776    386.068         0.456         0.825      33
   3  -415.29492    381.863        0.4085         1.492      19
   4  -415.34159     388.06        0.1915         0.497      26
   5  -415.34943    387.968        0.0673         0.447      23
   6  -415.34995    387.408        0.0103         0.521      23
   7  -415.35584    387.408        0.0153         0.518      85
   8   -415.3462    395.191        0.0534        -0.733      33
   9  -415.35676    391.091        0.0684        -0.137      18
  10  -415.35715    391.633        0.0736        -0.158      18
  11  -415.36053    390.094        0.0048         0.062      21

VASP's OSZICAR for CeTm4Ga3, on the final 5×5×5 k-mesh:
DAV:  41    -0.415379692477E+03   -0.15029E-02   -0.13129E-03 24490   0.102E-01    0.816E+00
DAV:  42    -0.415380547853E+03   -0.85538E-03   -0.44031E-03 23370   0.173E-01    0.848E+00
DAV:  43    -0.415381528792E+03   -0.98094E-03   -0.21522E-03 23820   0.130E-01    0.861E+00
DAV:  44    -0.415383837438E+03   -0.23086E-02   -0.26670E-03 23940   0.144E-01    0.895E+00
DAV:  45    -0.415385607479E+03   -0.17700E-02   -0.12060E-03 24960   0.953E-02    0.907E+00
DAV:  46    -0.415388352133E+03   -0.27447E-02   -0.31809E-03 24380   0.169E-01    0.938E+00
DAV:  47    -0.415388536761E+03   -0.18463E-03   -0.13388E-03 24430   0.104E-01    0.940E+00
DAV:  48    -0.415388191973E+03    0.34479E-03   -0.30178E-03 23910   0.149E-01    0.969E+00
DAV:  49    -0.415387258108E+03    0.93387E-03   -0.23359E-03 24650   0.121E-01    0.988E+00
DAV:  50    -0.415385906453E+03    0.13517E-02   -0.17548E-03 23220   0.104E-01    0.100E+01
DAV:  51    -0.415383173206E+03    0.27332E-02   -0.27104E-03 23240   0.144E-01    0.101E+01
DAV:  52    -0.415381558241E+03    0.16150E-02   -0.52510E-03 23750   0.212E-01    0.106E+01
DAV:  53    -0.415382993570E+03   -0.14353E-02   -0.89117E-04 24070   0.111E-01    0.104E+01
DAV:  54    -0.415383173725E+03   -0.18015E-03   -0.29302E-04 26720   0.583E-02    0.102E+01
DAV:  55    -0.415382593941E+03    0.57978E-03   -0.28189E-04 21020   0.507E-02    0.103E+01
DAV:  56    -0.415382724532E+03   -0.13059E-03   -0.16618E-04 25290   0.407E-02    0.102E+01
DAV:  57    -0.415382868657E+03   -0.14413E-03   -0.66318E-03 26060   0.263E-01    0.940E+00
DAV:  58    -0.415382641758E+03    0.22690E-03   -0.10426E-03 23990   0.111E-01    0.964E+00
DAV:  59    -0.415383899127E+03   -0.12574E-02   -0.53714E-04 22870   0.810E-02    0.957E+00
DAV:  60    -0.415385175082E+03   -0.12760E-02   -0.13348E-03 22700   0.106E-01    0.935E+00
DAV:  61    -0.415385788988E+03   -0.61391E-03   -0.58832E-04 22780   0.707E-02    0.923E+00
DAV:  62    -0.415355166260E+03    0.30623E-01   -0.32690E-01 24890   0.173E+00    0.585E+00
DAV:  63    -0.415370157920E+03   -0.14992E-01   -0.53298E-02 23260   0.749E-01    0.465E+00
DAV:  64    -0.415372205084E+03   -0.20472E-02   -0.63733E-03 26910   0.247E-01    0.453E+00
DAV:  65    -0.415373945888E+03   -0.17408E-02   -0.33205E-03 23170   0.154E-01    0.445E+00
DAV:  66    -0.415371603141E+03    0.23427E-02   -0.59063E-02 21670   0.565E-01    0.404E+00
DAV:  67    -0.415361821002E+03    0.97821E-02   -0.66774E-02 22580   0.602E-01    0.529E+00
DAV:  68    -0.415366005726E+03   -0.41847E-02   -0.11574E-02 24460   0.299E-01    0.508E+00
DAV:  69    -0.415368067741E+03   -0.20620E-02   -0.25132E-03 24250   0.154E-01    0.440E+00
DAV:  70    -0.415372331133E+03   -0.42634E-02   -0.47391E-02 22040   0.577E-01    0.297E+00
DAV:  71    -0.415374609097E+03   -0.22780E-02   -0.10510E-02 28800   0.405E-01    0.247E+00
DAV:  72    -0.415374463777E+03    0.14532E-03   -0.19748E-02 22310   0.374E-01    0.239E+00
DAV:  73    -0.415375936652E+03   -0.14729E-02   -0.45635E-03 23840   0.230E-01    0.214E+00
DAV:  74    -0.415376953329E+03   -0.10167E-02   -0.21523E-03 25150   0.137E-01    0.189E+00
DAV:  75    -0.415377816399E+03   -0.86307E-03   -0.14403E-03 23820   0.953E-02    0.191E+00
DAV:  76    -0.415378156811E+03   -0.34041E-03   -0.71849E-04 26120   0.623E-02    0.201E+00
DAV:  77    -0.415378052721E+03    0.10409E-03   -0.14700E-03 22070   0.111E-01    0.176E+00
DAV:  78    -0.415378369533E+03   -0.31681E-03   -0.68086E-04 31210   0.891E-02    0.149E+00
DAV:  79    -0.415378952706E+03   -0.58317E-03   -0.55336E-04 24000   0.737E-02    0.160E+00
DAV:  80    -0.415379865348E+03   -0.91264E-03   -0.16229E-03 28410   0.139E-01    0.133E+00
DAV:  81    -0.415380028222E+03   -0.16287E-03   -0.51234E-04 23750   0.631E-02    0.112E+00
DAV:  82    -0.415379766927E+03    0.26130E-03   -0.12525E-03 22110   0.982E-02    0.871E-01
DAV:  83    -0.415379806579E+03   -0.39652E-04   -0.66408E-04 22670   0.672E-02    0.814E-01
DAV:  84    -0.415380262587E+03   -0.45601E-03   -0.46011E-04 24050   0.735E-02    0.938E-01
DAV:  85    -0.415380922608E+03   -0.66002E-03   -0.12310E-03 24710   0.113E-01    0.816E-01
DAV:  86    -0.415381267866E+03   -0.34526E-03   -0.41070E-04 26020   0.717E-02    0.790E-01
DAV:  87    -0.415381617696E+03   -0.34983E-03   -0.68154E-04 23120   0.835E-02    0.809E-01
DAV:  88    -0.415381859828E+03   -0.24213E-03   -0.29609E-04 25250   0.510E-02    0.853E-01
DAV:  89    -0.415381959787E+03   -0.99959E-04   -0.47219E-04 22980   0.661E-02    0.705E-01
DAV:  90    -0.415382220495E+03   -0.26071E-03   -0.55289E-04 25740   0.705E-02    0.505E-01
DAV:  91    -0.415382274292E+03   -0.53796E-04   -0.60584E-05 20640   0.291E-02    0.492E-01
DAV:  92    -0.415382254680E+03    0.19611E-04   -0.30966E-04 22600   0.525E-02    0.515E-01
DAV:  93    -0.415382244629E+03    0.10051E-04   -0.79545E-05 23770   0.370E-02    0.559E-01
DAV:  94    -0.415382217637E+03    0.26992E-04   -0.21986E-05 17130   0.140E-02    0.594E-01
DAV:  95    -0.415382296915E+03   -0.79279E-04   -0.11915E-05 15370   0.149E-02    0.599E-01
DAV:  96    -0.415382292108E+03    0.48077E-05   -0.32096E-06 11420   0.810E-03    0.602E-01
DAV:  97    -0.415382302880E+03   -0.10773E-04   -0.21721E-04 22760   0.390E-02    0.607E-01
DAV:  98    -0.415382286245E+03    0.16636E-04   -0.23032E-05 17350   0.164E-02    0.599E-01
DAV:  99    -0.415382282029E+03    0.42152E-05   -0.16313E-05 14100   0.108E-02
   1 F= -.41538228E+03 E0= -.41535698E+03  d E =-.506125E-01  mag=     3.7998

Ce2Tm5Ga4, as DFT relaxed it:
P4/mbm; a 7.599, b 7.599, c 9.116, α 90.0, β 90.0, γ 90.0
Ce 4g 0.630 0.130 0.000
Tm 8k 0.827 0.327 0.715
Tm 2b 0.500 0.500 0.500
Ga 4h 0.377 0.877 0.500
Ga 4e 0.500 0.500 0.148
Ce has 7 neighbours at 2.79–3.49 Å, not counting longer bonds or those to Ga; Tm has 11 or 14 neighbours at 2.94–3.73 Å; Ga has 9 or 10 neighbours at 2.64–3.27 Å.

The relaxation of Ce2Tm5Ga4 on the coarser k-mesh, printed by the script:
step   energy/eV  volume/Å³  force/(eV/Å)  pressure/GPa  cycles
   1   -570.7219     536.24        0.2835        -0.701      44
   2  -570.77838    525.586        0.1837          0.37      16
   3  -570.85642     530.23        0.0883        -0.263      28
   4  -570.87835    527.125        0.0977        -0.096      17
   5  -570.87837    525.239        0.0776         0.114      21
   6    -570.881    526.398        0.0079         0.011      21

VASP's OSZICAR for Ce2Tm5Ga4, on the final 5×5×4 k-mesh:
       N       E                     dE             d eps       ncg     rms          rms(c)
DAV:   1     0.255895213975E+04    0.25590E+04   -0.11440E+05 11232   0.209E+03
DAV:   2     0.723416515125E+02   -0.24866E+04   -0.23670E+04 11232   0.678E+02
DAV:   3    -0.510000134062E+03   -0.58234E+03   -0.55089E+03 16224   0.301E+02
DAV:   4    -0.606891690993E+03   -0.96892E+02   -0.88878E+02 18016   0.930E+01
DAV:   5    -0.615074908582E+03   -0.81832E+01   -0.78319E+01 18160   0.254E+01
DAV:   6    -0.615767844820E+03   -0.69294E+00   -0.67821E+00 20952   0.662E+00    0.917E+01
DAV:   7    -0.570709457441E+03    0.45058E+02   -0.19326E+01 14620   0.209E+01    0.685E+01
DAV:   8    -0.586362423714E+03   -0.15653E+02   -0.37121E+01 15944   0.155E+01    0.854E+01
DAV:   9    -0.569435130152E+03    0.16927E+02   -0.38433E+01 17208   0.188E+01    0.321E+01
DAV:  10    -0.570861748434E+03   -0.14266E+01   -0.46691E+00 17080   0.506E+00    0.985E+00
DAV:  11    -0.570791996464E+03    0.69752E-01   -0.98013E-01 17400   0.251E+00    0.741E+00
DAV:  12    -0.570776324458E+03    0.15672E-01   -0.27026E-01 19008   0.115E+00    0.732E+00
DAV:  13    -0.570784151196E+03   -0.78267E-02   -0.30997E-02 20576   0.427E-01    0.808E+00
DAV:  14    -0.570769875343E+03    0.14276E-01   -0.27451E-02 16248   0.426E-01    0.937E+00
DAV:  15    -0.570862615520E+03   -0.92740E-01   -0.56654E-01 18528   0.184E+00    0.463E+00
DAV:  16    -0.570875000285E+03   -0.12385E-01   -0.78280E-02 16072   0.748E-01    0.349E+00
DAV:  17    -0.570860296279E+03    0.14704E-01   -0.15126E-02 16312   0.418E-01    0.335E+00
DAV:  18    -0.570861532749E+03   -0.12365E-02   -0.22779E-03 18564   0.112E-01    0.335E+00
DAV:  19    -0.570850132752E+03    0.11400E-01   -0.17928E-02 17592   0.334E-01    0.502E+00
DAV:  20    -0.570899941475E+03   -0.49809E-01   -0.32587E-01 17012   0.153E+00    0.140E+01
DAV:  21    -0.570894245414E+03    0.56961E-02   -0.82658E-02 17400   0.953E-01    0.992E+00
DAV:  22    -0.570900016903E+03   -0.57715E-02   -0.92525E-02 18952   0.718E-01    0.757E+00
DAV:  23    -0.570904372614E+03   -0.43557E-02   -0.17147E-02 16652   0.344E-01    0.694E+00
DAV:  24    -0.570910522814E+03   -0.61502E-02   -0.94673E-03 19340   0.272E-01    0.523E+00
DAV:  25    -0.570908536343E+03    0.19865E-02   -0.11199E-02 17840   0.296E-01    0.610E+00
DAV:  26    -0.570909580511E+03   -0.10442E-02   -0.10682E-02 18932   0.404E-01    0.369E+00
DAV:  27    -0.570908635476E+03    0.94503E-03   -0.98547E-03 18440   0.234E-01    0.435E+00
DAV:  28    -0.570908360290E+03    0.27519E-03   -0.27760E-03 17128   0.177E-01    0.346E+00
DAV:  29    -0.570909692857E+03   -0.13326E-02   -0.74096E-03 19304   0.208E-01    0.377E+00
DAV:  30    -0.570912021428E+03   -0.23286E-02   -0.24466E-03 16160   0.123E-01    0.505E+00
DAV:  31    -0.570914143615E+03   -0.21222E-02   -0.34463E-03 19352   0.143E-01    0.649E+00
DAV:  32    -0.570913711544E+03    0.43207E-03   -0.53150E-04 15308   0.725E-02    0.650E+00
DAV:  33    -0.570912746678E+03    0.96487E-03   -0.55134E-04 15272   0.891E-02    0.638E+00
DAV:  34    -0.570912556009E+03    0.19067E-03   -0.13149E-04 13960   0.324E-02    0.648E+00
DAV:  35    -0.570912671519E+03   -0.11551E-03   -0.12425E-04 15348   0.301E-02    0.668E+00
DAV:  36    -0.570912847291E+03   -0.17577E-03   -0.77279E-04 14800   0.526E-02    0.574E+00
DAV:  37    -0.570912664823E+03    0.18247E-03   -0.34686E-04 15568   0.385E-02    0.530E+00
DAV:  38    -0.570912742989E+03   -0.78166E-04   -0.46032E-05 12044   0.214E-02    0.544E+00
DAV:  39    -0.570912860577E+03   -0.11759E-03   -0.11334E-04 14088   0.289E-02    0.574E+00
DAV:  40    -0.570911965868E+03    0.89471E-03   -0.89140E-04 15092   0.684E-02    0.436E+00
DAV:  41    -0.570910576237E+03    0.13896E-02   -0.15921E-03 17384   0.742E-02    0.295E+00
DAV:  42    -0.570909830418E+03    0.74582E-03   -0.12442E-03 17100   0.724E-02    0.167E+00
DAV:  43    -0.570909360627E+03    0.46979E-03   -0.75126E-04 17088   0.516E-02    0.830E-01
DAV:  44    -0.570909223581E+03    0.13705E-03   -0.31823E-04 15856   0.329E-02    0.783E-01
DAV:  45    -0.570909226331E+03   -0.27502E-05   -0.43911E-05 12220   0.192E-02
   1 F= -.57090923E+03 E0= -.57086444E+03  d E =-.895672E-01  mag=     3.5571

Ce2TmGa2, as DFT relaxed it:
P4/mbm; a 7.653, b 7.653, c 4.436, α 90.0, β 90.0, γ 90.0
Ce 4h 0.669 0.169 0.500
Tm 2a 0.000 0.000 0.000
Ga 4g 0.377 0.123 0.000
Ce has 15 neighbours at 3.16–4.02 Å; Tm has 12 neighbours at 3.04–3.61 Å; Ga has 9 neighbours at 2.66–3.17 Å.

The relaxation of Ce2TmGa2 on the coarser k-mesh, printed by the script:
step   energy/eV  volume/Å³  force/(eV/Å)  pressure/GPa  cycles
   1  -240.85899    269.179        0.0564        -1.851      52
   2  -240.90543    263.831        0.0729        -0.849      21
   3   -240.9212    259.308        0.0125          0.12      21
   4  -240.92078      259.8        0.0009        -0.042      24

VASP's OSZICAR for Ce2TmGa2, on the final 8×5×5 k-mesh:
       N       E                     dE             d eps       ncg     rms          rms(c)
DAV:   1     0.128981157340E+04    0.12898E+04   -0.55467E+04 10000   0.202E+03
DAV:   2     0.111870306752E+03   -0.11779E+04   -0.10956E+04 10056   0.519E+02
DAV:   3    -0.213465458275E+03   -0.32534E+03   -0.31282E+03 13730   0.272E+02
DAV:   4    -0.265013841299E+03   -0.51548E+02   -0.48797E+02 15356   0.984E+01
DAV:   5    -0.269361893178E+03   -0.43481E+01   -0.42418E+01 17182   0.280E+01
DAV:   6    -0.269789383600E+03   -0.42749E+00   -0.42110E+00 18186   0.676E+00    0.671E+01
DAV:   7    -0.240359443571E+03    0.29430E+02   -0.18574E+01 13588   0.219E+01    0.373E+01
DAV:   8    -0.240728261138E+03   -0.36882E+00   -0.37910E+00 16064   0.802E+00    0.454E+01
DAV:   9    -0.240705212263E+03    0.23049E-01   -0.27569E+00 16184   0.487E+00    0.161E+01
DAV:  10    -0.241100700025E+03   -0.39549E+00   -0.26555E+00 16284   0.605E+00    0.140E+01
DAV:  11    -0.240816826493E+03    0.28387E+00   -0.16202E+00 15520   0.344E+00    0.521E+00
DAV:  12    -0.240878904346E+03   -0.62078E-01   -0.19881E-01 16250   0.160E+00    0.663E+00
DAV:  13    -0.240909194857E+03   -0.30291E-01   -0.11866E-01 17952   0.102E+00    0.619E+00
DAV:  14    -0.240888406872E+03    0.20788E-01   -0.30900E-02 16458   0.692E-01    0.807E+00
DAV:  15    -0.241006486137E+03   -0.11808E+00   -0.85377E-01 16008   0.278E+00    0.470E+00
DAV:  16    -0.241011810802E+03   -0.53247E-02   -0.49513E-02 14886   0.917E-01    0.483E+00
DAV:  17    -0.241011070268E+03    0.74053E-03   -0.74128E-03 17928   0.284E-01    0.496E+00
DAV:  18    -0.241009550522E+03    0.15197E-02   -0.72271E-04 15058   0.861E-02    0.498E+00
DAV:  19    -0.241014326787E+03   -0.47763E-02   -0.19802E-03 16696   0.155E-01    0.552E+00
DAV:  20    -0.241005966424E+03    0.83604E-02   -0.56613E-03 14786   0.265E-01    0.554E+00
DAV:  21    -0.240975678821E+03    0.30288E-01   -0.58076E-02 14624   0.530E-01    0.571E+00
DAV:  22    -0.240976736333E+03   -0.10575E-02   -0.14175E-02 17692   0.342E-01    0.540E+00
DAV:  23    -0.240975031515E+03    0.17048E-02   -0.21636E-02 16272   0.445E-01    0.435E+00
DAV:  24    -0.240975475796E+03   -0.44428E-03   -0.11142E-02 16286   0.353E-01    0.271E+00
DAV:  25    -0.240975557454E+03   -0.81658E-04   -0.20023E-02 16664   0.465E-01    0.156E+00
DAV:  26    -0.240975233845E+03    0.32361E-03   -0.13722E-02 17030   0.369E-01    0.147E+00
DAV:  27    -0.240976342072E+03   -0.11082E-02   -0.20162E-03 14992   0.195E-01    0.164E+00
DAV:  28    -0.240976627315E+03   -0.28524E-03   -0.77033E-04 16582   0.926E-02    0.143E+00
DAV:  29    -0.240976941546E+03   -0.31423E-03   -0.20313E-03 16656   0.134E-01    0.118E+00
DAV:  30    -0.240976709645E+03    0.23190E-03   -0.25460E-03 16458   0.154E-01    0.965E-01
DAV:  31    -0.240976676992E+03    0.32653E-04   -0.91212E-04 16136   0.101E-01    0.801E-01
DAV:  32    -0.240977027583E+03   -0.35059E-03   -0.45825E-04 15720   0.796E-02    0.671E-01
DAV:  33    -0.240977119813E+03   -0.92230E-04   -0.15856E-04 13528   0.480E-02    0.552E-01
DAV:  34    -0.240977186159E+03   -0.66346E-04   -0.54108E-04 14228   0.711E-02    0.417E-01
DAV:  35    -0.240977206956E+03   -0.20797E-04   -0.13532E-03 14864   0.109E-01    0.193E-01
DAV:  36    -0.240977275857E+03   -0.68901E-04   -0.22419E-04 13844   0.641E-02    0.155E-01
DAV:  37    -0.240977271385E+03    0.44720E-05   -0.23332E-04 14376   0.495E-02    0.125E-01
DAV:  38    -0.240977260252E+03    0.11132E-04   -0.19842E-04 15292   0.431E-02    0.819E-02
DAV:  39    -0.240977267931E+03   -0.76791E-05   -0.52864E-05 13920   0.271E-02    0.615E-02
DAV:  40    -0.240977264626E+03    0.33057E-05   -0.16276E-05 11652   0.148E-02    0.371E-02
DAV:  41    -0.240977254517E+03    0.10109E-04   -0.25154E-05 13496   0.172E-02    0.206E-02
DAV:  42    -0.240977252206E+03    0.23112E-05   -0.13076E-05 11164   0.125E-02
   1 F= -.24097725E+03 E0= -.24092413E+03  d E =-.106239E+00  mag=     2.8194

Tm, as DFT relaxed it:
P63/mmc; a 3.543, b 3.543, c 5.494, α 90.0, β 90.0, γ 120.0
Tm 2c 0.333 0.667 0.250
Tm has 12 neighbours at 3.42–3.54 Å.

The relaxation of Tm on the coarser k-mesh, printed by the script:
step  energy/eV  volume/Å³  force/(eV/Å)  pressure/GPa  cycles
   1  -69.75267     61.747             0        -1.499       8
   2  -69.76155     60.521             0        -0.579      10
   3  -69.76425     59.736             0         0.086      11

VASP's OSZICAR for Tm, on the final 11×11×6 k-mesh:
       N       E                     dE             d eps       ncg     rms          rms(c)
DAV:   1    -0.697591349451E+02   -0.69759E+02   -0.63034E-01  4224   0.488E+00    0.265E+00
DAV:   2    -0.697600050386E+02   -0.87009E-03   -0.49514E-02  4648   0.163E+00    0.186E+00
DAV:   3    -0.697596826482E+02    0.32239E-03   -0.16380E-02  4824   0.791E-01    0.656E-01
DAV:   4    -0.697583346714E+02    0.13480E-02   -0.29072E-03  4792   0.373E-01    0.234E-01
DAV:   5    -0.697585381769E+02   -0.20351E-03   -0.18694E-04  4472   0.858E-02    0.248E-02
DAV:   6    -0.697585310419E+02    0.71350E-05   -0.36518E-06  4032   0.129E-02    0.197E-02
DAV:   7    -0.697585177456E+02    0.13296E-04   -0.48179E-07  3200   0.616E-03    0.629E-04
DAV:   8    -0.697585177041E+02    0.41464E-07   -0.12438E-07  2096   0.276E-03
   1 F= -.69758518E+02 E0= -.69751573E+02  d E =-.138898E-01

The lowest of them:
P-1; a 7.954, b 8.316, c 8.966, α 105.5, β 90.1, γ 115.4
Ce 2i 0.353 0.967 0.880
Ce 2i 0.359 0.960 0.350
Tm 2i 0.672 0.444 0.930
Tm 2i 0.199 0.197 0.663
Tm 2i 0.133 0.155 0.178
Tm 2i 0.334 0.566 0.461
Tm 2i 0.955 0.487 0.251
Ga 2i 0.466 0.629 0.783
Ga 2i 0.950 0.237 0.930
Ga 2i 0.920 0.221 0.438
Ce has 10 neighbours at 2.94–3.72 Å; Tm has 12 to 14 neighbours at 2.88–4.05 Å; Ga has 9 neighbours at 2.88–3.59 Å.

The lowest states of the two searches for CeTm4Ga3, in the potential:
group  atoms  Å³/atom  meV/atom
C2/m      16    24.62       0.0
C2/m      16    24.62       0.0
P1        32    24.70       3.4
P1        32    24.70       3.8
P1        32    24.72       4.1
P1        32    24.72       4.4
Pm        32    24.69       5.2
Fmm2      16    24.80       5.9
Fmm2      16    24.80       5.9
P1        32    24.78       6.0
C2        16    24.79       6.5
P1        32    24.80       6.6

The lowest of them:
C2/m; a 10.647, b 10.728, c 8.672, α 90.0, β 127.3, γ 90.0
Ce 4i 0.983 0.000 0.314
Tm 4e 0.250 0.250 0.000
Tm 4i 0.314 0.000 0.293
Tm 8j 0.644 0.167 0.293
Ga 4h 0.500 0.239 0.500
Ga 4i 0.625 0.000 0.002
Ga 4g 0.500 0.375 0.000
Ce has 13 neighbours at 3.01–3.94 Å; Tm has 12 to 16 neighbours at 2.98–4.19 Å; Ga has 9 or 10 neighbours at 2.64–3.45 Å.

The lowest states of the two searches for Ce2Tm5Ga4, in the potential:
group   atoms  Å³/atom  meV/atom
P4/mbm     22    24.38       0.0
C2/m       11    25.43      13.0
C2/m       11    25.43      13.0
Cm         22    24.57      13.0
P1         22    24.59      14.6
C2/m       11    25.58      15.5
C2/m       11    25.58      15.5
Cm         22    24.62      19.1
Cm         11    25.53      23.0
Cm         22    25.24      24.2
P1         22    25.26      27.2
P1         22    25.29      28.0

The lowest of them:
P4/mbm; a 7.648, b 7.648, c 9.167, α 90.0, β 90.0, γ 90.0
Ce 4g 0.641 0.141 0.000
Tm 8k 0.831 0.331 0.714
Tm 2b 0.500 0.500 0.500
Ga 4h 0.375 0.875 0.500
Ga 4e 0.500 0.500 0.152
Ce has 11 neighbours at 3.06–3.55 Å; Tm has 11 or 14 neighbours at 2.96–3.67 Å; Ga has 9 or 10 neighbours at 2.71–3.26 Å.

The lowest states of the two searches for CeTm4Ga2, in the potential:
group  atoms  Å³/atom  meV/atom
Pnma      28    25.79       0.0
Pnma      28    25.79       0.0
P21/m     28    25.27       3.0
Pnma      28    25.35       3.7
Pnma      28    25.35       3.7
Pm        28    25.68       5.0
Pm        28    25.43       5.6
Pm        28    25.43       6.0
Pm        28    25.34       6.7
Pm        28    25.33       7.3
Pm        28    25.44       8.1
Pm        28    25.82       8.6

The lowest of them:
Pnma; a 13.782, b 4.886, c 10.723, α 90.0, β 90.0, γ 90.0
Ce 4c 0.824 0.250 0.635
Tm 4c 0.268 0.250 0.192
Tm 4c 0.350 0.250 0.503
Tm 4c 0.062 0.250 0.833
Tm 4c 0.996 0.250 0.382
Ga 4c 0.062 0.250 0.123
Ga 4c 0.142 0.250 0.576
Ce has 11 neighbours at 3.32–3.92 Å; Tm has 12 or 13 neighbours at 2.88–3.92 Å; Ga has 8 or 9 neighbours at 2.88–3.36 Å.

The lowest states of the two searches for CeTm5Ga3, in the potential:
group  atoms  Å³/atom  meV/atom
P21/m     36    24.30       0.0
Pm        36    24.45       2.5
Pm        36    24.41       2.6
Pm        36    24.46       3.7
P21/m     36    24.69       3.8
Pm        36    24.45       4.0
Pm        36    24.45       4.2
Pm        36    24.51       4.5
Pm        36    24.53       4.7
Pm        36    24.48       5.8
Pm        36    24.62       6.9
Pm        36    24.47       6.9

The lowest of them:
P21/m; a 6.519, b 4.783, c 28.072, α 90.0, β 91.9, γ 90.0
Ce 2e 0.063 0.250 0.770
Ce 2e 0.296 0.750 0.807
Tm 2e 0.478 0.750 0.598
Tm 2e 0.559 0.250 0.732
Tm 2e 0.946 0.750 0.900
Tm 2e 0.326 0.750 0.477
Tm 2e 0.653 0.250 0.853
Tm 2e 0.449 0.750 0.933
Tm 2e 0.973 0.750 0.566
Tm 2e 0.188 0.250 0.641
Tm 2e 0.853 0.750 0.688
Tm 2e 0.166 0.250 0.980
Ga 2e 0.316 0.750 0.697
Ga 2e 0.777 0.750 0.793
Ga 2e 0.205 0.250 0.877
Ga 2e 0.784 0.750 0.463
Ga 2e 0.728 0.250 0.628
Ga 2e 0.706 0.250 0.960
Ce has 11 or 12 neighbours at 3.00–3.73 Å; Tm has 11 to 13 neighbours at 2.90–3.73 Å; Ga has 9 or 10 neighbours at 2.90–3.58 Å.

The lowest states of the two searches for Ce2Tm4Ga3, in the potential:
group  atoms  Å³/atom  meV/atom
P1        36    25.06       0.0
P1        36    25.08       0.9
Amm2       9    25.97       0.9
Amm2       9    25.97       0.9
P21/c     36    25.08       1.0
P21/c     36    25.08       1.0
Amm2       9    25.05       1.1
Amm2       9    25.05       1.1
P63/m     18    24.24       1.6
P1        36    25.06       1.7
Amm2      18    26.00       1.8
P1        36    25.08       2.4

The lowest of them:
P1; a 8.200, b 9.390, c 11.737, α 90.8, β 93.0, γ 91.2
Ce 0.439 0.801 0.102
Ce 0.117 0.810 0.430
Ce 0.115 0.702 0.933
Ce 0.137 0.916 0.674
Ce 0.893 0.202 0.573
Ce 0.889 0.294 0.074
Ce 0.567 0.199 0.903
Ce 0.112 0.573 0.175
Tm 0.452 0.691 0.594
Tm 0.883 0.429 0.817
Tm 0.797 0.927 0.032
Tm 0.536 0.061 0.639
Tm 0.814 0.567 0.536
Tm 0.475 0.566 0.857
Tm 0.770 0.700 0.269
Tm 0.776 0.799 0.764
Tm 0.555 0.304 0.408
Tm 0.476 0.936 0.367
Tm 0.526 0.432 0.142
Tm 0.194 0.438 0.462
Tm 0.205 0.068 0.967
Tm 0.857 0.070 0.313
Tm 0.238 0.293 0.730
Tm 0.229 0.199 0.238
Ga 0.769 0.609 0.015
Ga 0.124 0.587 0.680
Ga 0.901 0.102 0.825
Ga 0.572 0.387 0.658
Ga 0.449 0.882 0.844
Ga 0.774 0.877 0.515
Ga 0.238 0.131 0.484
Ga 0.557 0.117 0.160
Ga 0.441 0.611 0.344
Ga 0.101 0.908 0.178
Ga 0.880 0.393 0.327
Ga 0.232 0.381 0.978
Ce has 11 or 12 neighbours at 3.01–3.74 Å; Tm has 11 or 12 neighbours at 2.93–3.74 Å; Ga has 9 or 10 neighbours at 2.93–3.62 Å.
